# Powder patterns and thermal motion: TiMn2Se4O2, polymorph S15

DFT here is VASP in r²SCAN+rVV10.

The nominal charges in TiMn2Se4O2 are Ti +4, Mn +4, Se -2 and O -2.

Conventional cell of polymorph S15 at 300 K, from DFT's static cell and the learned potential's expansion by zero-point and thermal motion together
| Space group | a (Å) | b | c | α (°) | β | γ |
| --- | --- | --- | --- | --- | --- | --- |
| P1 | 3.753 | 7.470 | 12.228 | 78.0 | 89.7 | 90.1 |

Its highest X-ray peaks from 2θ = 3.1° to 70°, simulated for a wavelength of 1.5406 Å and lines 0.12° wide, each given by the reflection that adds the most at its top, and how far the learned potential's own cell would shift that
| h k l | d (Å) | 2θ (°) | Peak's height (highest = 100) | Shift in 2θ (°) |
| --- | --- | --- | --- | --- |
| 0 2 −1 | 3.307 | 26.94 | 21 | −0.06 |
| 0 1 −3 | 3.229 | 27.60 | 36 | −0.03 |
| 0 0 4 | 2.990 | 29.86 | 42 | −0.03 |
| 1 2 1 | 2.639 | 33.95 | 32 | 0.04 |
| −1 2 2 | 2.541 | 35.29 | 100 | −0.11 |
| 2 0 0 | 1.877 | 48.47 | 33 | 0.11 |

Mean square displacements in S15 at 300 K, in the learned potential (Å²)
| O | Ti | Mn | Se |
| --- | --- | --- | --- |
| 0.0107 | 0.0072 | 0.0145 | 0.0124 |

Limits and warnings
Texture, absorption, anomalous scattering and diffuse scattering are left out.
The neutron pattern is the nuclei's alone, with no magnetic lines.
In S15 47% of the rms force at 600 K isn't harmonic, so its values at that temperature and above are rough.
No separate long-range electric term is added to the phonons, so the splitting of longitudinal from transverse optical modes is missing at Γ and rough near it.
Fluorescence from Mn would raise the background at this wavelength (copper Kα₁).
